# Searches of neighbouring compositions: Zn3Ag2As2O9

DFT here is VASP in r²SCAN+rVV10. “The potential” is a learned interatomic potential.

ZnAgAsO4, as DFT relaxed it:
P-1; a 5.459, b 5.691, c 6.471, α 72.2, β 88.5, γ 63.9
Zn 2i 0.202 0.743 0.210
Ag 2i 0.454 0.969 0.722
As 2i 0.853 0.376 0.270
O 2i 0.930 0.165 0.112
O 2i 0.863 0.592 0.679
O 2i 0.260 0.769 0.506
O 2i 0.416 0.311 0.868
Zn has 5 O at 2.00–2.09 Å; Ag has 6 O at 2.34–2.72 Å; As has 4 O at 1.69–1.71 Å.

The relaxation of ZnAgAsO4 on the coarser k-mesh, printed by the script:
step   energy/eV  volume/Å³  force/(eV/Å)  pressure/GPa  cycles
   1  -146.89043    171.169        0.4026         1.326       8
   2  -146.88051    167.762        0.4065         2.488      14
   3  -146.91586     170.93        0.0632        -0.039      16
   4    -146.917    170.388        0.0207         0.097      13
   5  -146.91696     170.48        0.0181         0.021      12

VASP's OSZICAR for ZnAgAsO4, on the final 5×5×4 k-mesh:
       N       E                     dE             d eps       ncg     rms          rms(c)
DAV:   1    -0.146952568954E+03   -0.14695E+03   -0.29827E+00 13224   0.185E+01    0.191E+00
DAV:   2    -0.146918764724E+03    0.33804E-01   -0.38042E-01 14520   0.152E+01    0.916E-01
DAV:   3    -0.146917833541E+03    0.93118E-03   -0.43880E-02 17288   0.350E+00    0.420E-01
DAV:   4    -0.146917421773E+03    0.41177E-03   -0.41106E-03 15472   0.644E-01    0.141E-01
DAV:   5    -0.146917282583E+03    0.13919E-03   -0.77102E-04 15240   0.249E-01    0.237E-02
DAV:   6    -0.146917290667E+03   -0.80840E-05   -0.71207E-05 15160   0.877E-02    0.138E-02
DAV:   7    -0.146917294515E+03   -0.38486E-05   -0.79678E-06  8184   0.351E-02
   1 F= -.14691729E+03 E0= -.14691729E+03  d E =-.173894E-53

Zn4Ag3As3O13, as DFT relaxed it:
P1; a 5.339, b 6.887, c 8.115, α 84.5, β 72.4, γ 87.4
Zn 0.138 0.638 0.431
Zn 0.555 0.335 0.547
Zn 0.325 0.222 0.930
Zn 0.759 0.546 0.197
Ag 0.783 0.020 0.152
Ag 0.910 0.918 0.792
Ag 0.537 0.832 0.582
As 0.894 0.383 0.796
As 0.337 0.720 0.008
As 0.171 0.137 0.368
O 0.613 0.759 0.062
O 0.680 0.232 0.751
O 0.364 0.517 0.907
O 0.984 0.344 0.410
O 0.476 0.146 0.396
O 0.223 0.099 0.158
O 0.908 0.603 0.684
O 0.075 0.695 0.195
O 0.021 0.933 0.481
O 0.186 0.263 0.725
O 0.826 0.361 0.016
O 0.302 0.912 0.869
O 0.503 0.577 0.420
Zn has 4 or 5 O at 1.89–2.26 Å; Ag has 5 or 6 O at 2.33–2.78 Å; As has 4 O at 1.66–1.73 Å.

The relaxation of Zn4Ag3As3O13 on the coarser k-mesh, printed by the script:
step   energy/eV  volume/Å³  force/(eV/Å)  pressure/GPa  cycles
   1  -237.16922    283.719        0.4341          1.16       8
   2  -237.19346    282.574        0.1306        -0.022      13
   3  -237.18987    283.483        0.1705         -0.31      13
   4  -237.20321    283.263        0.0568         0.069      14
   5  -237.20332      283.4        0.0437         0.016      12
   6  -237.20543    283.167        0.0198         0.006      13

VASP's OSZICAR for Zn4Ag3As3O13, on the final 5×4×3 k-mesh:
       N       E                     dE             d eps       ncg     rms          rms(c)
DAV:   1    -0.237306364144E+03   -0.23731E+03   -0.59516E+00 13912   0.368E+01    0.258E+00
DAV:   2    -0.237211480080E+03    0.94884E-01   -0.98996E-01 13680   0.287E+01    0.112E+00
DAV:   3    -0.237217786223E+03   -0.63061E-02   -0.12173E-01 15840   0.577E+00    0.568E-01
DAV:   4    -0.237216141241E+03    0.16450E-02   -0.12668E-02 13952   0.418E+00    0.198E-01
DAV:   5    -0.237216014912E+03    0.12633E-03   -0.44595E-03 15920   0.108E+00    0.455E-02
DAV:   6    -0.237216124981E+03   -0.11007E-03   -0.10397E-03 12136   0.666E-01    0.237E-02
DAV:   7    -0.237216118558E+03    0.64228E-05   -0.31790E-04 11320   0.445E-01    0.122E-02
DAV:   8    -0.237216112881E+03    0.56769E-05   -0.58976E-05 10184   0.184E-01
   1 F= -.23721611E+03 E0= -.23721611E+03  d E =-.729530E-67

Zn2AgAsO5, as DFT relaxed it:
P21; a 5.321, b 5.975, c 7.101, α 90.0, β 92.9, γ 90.0
Zn 2a 0.009 0.613 0.928
Zn 2a 0.437 0.405 0.207
Ag 2a 0.948 0.538 0.419
As 2a 0.487 0.406 0.705
O 2a 0.611 0.685 0.167
O 2a 0.805 0.432 0.721
O 2a 0.911 0.912 0.873
O 2a 0.650 0.137 0.201
O 2a 0.368 0.372 0.484
Zn has 4 O at 1.89–2.09 Å; Ag has 5 O at 2.36–2.72 Å; As has 4 O at 1.68–1.71 Å.

The relaxation of Zn2AgAsO5 on the coarser k-mesh, printed by the script:
step   energy/eV  volume/Å³  force/(eV/Å)  pressure/GPa  cycles
   1  -181.42055    230.029        0.4366         0.801       9
   2  -181.43598    225.452        0.4464          1.76      15
   3  -181.46303    226.301         0.083        -0.266      12
   4  -181.46626     225.57        0.0593         0.162      14
   5  -181.46862    225.697        0.0245         0.113      12
   6  -181.46647    225.369        0.0624        -0.074      12
   7  -181.46906     225.49        0.0194         0.019      13

VASP's OSZICAR for Zn2AgAsO5, on the final 5×4×4 k-mesh:
       N       E                     dE             d eps       ncg     rms          rms(c)
DAV:   1    -0.181595055800E+03   -0.18160E+03   -0.41173E+00 11992   0.325E+01    0.261E+00
DAV:   2    -0.181465156902E+03    0.12990E+00   -0.93320E-01 11584   0.275E+01    0.876E-01
DAV:   3    -0.181472280550E+03   -0.71236E-02   -0.10524E-01 13304   0.424E+00    0.558E-01
DAV:   4    -0.181471956771E+03    0.32378E-03   -0.10950E-02 12712   0.132E+00    0.211E-01
DAV:   5    -0.181471643574E+03    0.31320E-03   -0.13275E-03 12904   0.116E+00    0.405E-02
DAV:   6    -0.181471627024E+03    0.16550E-04   -0.36977E-04 12448   0.389E-01    0.191E-02
DAV:   7    -0.181471635327E+03   -0.83025E-05   -0.59579E-05 10336   0.110E-01    0.968E-03
DAV:   8    -0.181471632784E+03    0.25422E-05   -0.49915E-06  5688   0.101E-01
   1 F= -.18147163E+03 E0= -.18147163E+03  d E =-.210252E-38

Zn5Ag3As3O14, as DFT relaxed it:
P1; a 5.555, b 5.857, c 11.636, α 94.9, β 99.4, γ 117.6
Zn 0.346 0.301 0.124
Zn 0.866 0.707 0.360
Zn 0.195 0.331 0.358
Zn 0.009 0.088 0.603
Zn 0.196 0.539 0.840
Ag 0.547 0.018 0.341
Ag 0.626 0.910 0.107
Ag 0.541 0.226 0.833
As 0.903 0.898 0.879
As 0.329 0.725 0.588
As 0.981 0.544 0.121
O 0.575 0.844 0.883
O 0.659 0.440 0.038
O 0.050 0.153 0.808
O 0.953 0.053 0.427
O 0.897 0.629 0.812
O 0.964 0.296 0.195
O 0.168 0.471 0.659
O 0.215 0.553 0.039
O 0.652 0.776 0.593
O 0.513 0.402 0.293
O 0.154 0.621 0.442
O 0.315 0.994 0.640
O 0.087 0.974 0.020
O 0.089 0.807 0.228
Zn has 4 or 5 O at 1.90–2.33 Å; Ag has 3 or 5 O at 2.17–2.55 Å; As has 4 O at 1.67–1.73 Å.

The relaxation of Zn5Ag3As3O14 on the coarser k-mesh, printed by the script:
step   energy/eV  volume/Å³  force/(eV/Å)  pressure/GPa  cycles
   1  -254.37845    329.938        0.4432         0.823      10
   2  -254.39058     323.37        0.4658          1.66      14
   3   -254.4173    322.595        0.2262         1.015      13
   4  -254.43927    326.429        0.2082        -0.453      15
   5  -254.43737    326.269        0.1631          -0.2      14
   6  -254.44796    325.016        0.1036         0.171      13
   7  -254.44153    324.411        0.1994         0.195      13
   8  -254.45427    325.261        0.1012        -0.021      15
   9  -254.45304    325.147        0.0805         0.114      12
  10  -254.45635    325.189        0.0356         0.021      13

VASP's OSZICAR for Zn5Ag3As3O14, on the final 5×5×2 k-mesh:
       N       E                     dE             d eps       ncg     rms          rms(c)
DAV:   1    -0.254521271973E+03   -0.25452E+03   -0.53868E+00 13152   0.284E+01    0.234E+00
DAV:   2    -0.254463357921E+03    0.57914E-01   -0.68425E-01 12640   0.214E+01    0.111E+00
DAV:   3    -0.254464261713E+03   -0.90379E-03   -0.94372E-02 14320   0.617E+00    0.502E-01
DAV:   4    -0.254463845090E+03    0.41662E-03   -0.13420E-02 13320   0.264E+00    0.168E-01
DAV:   5    -0.254463696224E+03    0.14887E-03   -0.32774E-03 14456   0.124E+00    0.342E-02
DAV:   6    -0.254463809974E+03   -0.11375E-03   -0.97328E-04 11928   0.496E-01    0.222E-02
DAV:   7    -0.254463826709E+03   -0.16734E-04   -0.19415E-04  9888   0.358E-01    0.124E-02
DAV:   8    -0.254463811831E+03    0.14878E-04   -0.46771E-05  8672   0.152E-01    0.470E-03
DAV:   9    -0.254463806635E+03    0.51962E-05   -0.64405E-06  5720   0.594E-02
   1 F= -.25446381E+03 E0= -.25446381E+03  d E =-.233901E-18

Zn3As2O8, as DFT relaxed it:
P21/c; a 6.599, b 8.789, c 10.917, α 90.0, β 93.5, γ 90.0
Zn 4e 0.245 0.148 0.136
Zn 4e 0.618 0.024 0.384
Zn 4e 0.916 0.288 0.424
As 4e 0.416 0.127 0.866
As 4e 0.893 0.060 0.648
O 4e 0.874 0.455 0.302
O 4e 0.476 0.557 0.359
O 4e 0.674 0.504 0.077
O 4e 0.336 0.335 0.217
O 4e 0.077 0.568 0.118
O 4e 0.606 0.247 0.909
O 4e 0.948 0.240 0.609
O 4e 0.215 0.154 0.954
Zn has 5 O at 1.94–2.19 Å; As has 4 O at 1.67–1.71 Å.

The relaxation of Zn3As2O8 on the coarser k-mesh, printed by the script:
step   energy/eV  volume/Å³  force/(eV/Å)  pressure/GPa  cycles
   1  -481.50765    644.582        0.1314        -1.646      10
   2  -481.61238    631.294        0.1257        -0.159      13
   3  -481.57882    629.241        0.1118         0.359      14
   4  -481.62565    631.403        0.0631         0.191      14
   5   -481.6326     631.94        0.0178         0.026      12

VASP's OSZICAR for Zn3As2O8, on the final 4×3×2 k-mesh:
       N       E                     dE             d eps       ncg     rms          rms(c)
DAV:   1    -0.481852063438E+03   -0.48185E+03   -0.12411E+01 10815   0.382E+01    0.360E+00
DAV:   2    -0.481653696485E+03    0.19837E+00   -0.23842E+00 10065   0.313E+01    0.136E+00
DAV:   3    -0.481671346152E+03   -0.17650E-01   -0.26526E-01 11820   0.704E+00    0.737E-01
DAV:   4    -0.481668078480E+03    0.32677E-02   -0.33748E-02 11490   0.458E+00    0.273E-01
DAV:   5    -0.481667712089E+03    0.36639E-03   -0.10611E-02 11010   0.878E-01    0.711E-02
DAV:   6    -0.481668004653E+03   -0.29256E-03   -0.27649E-03  8250   0.936E-01    0.386E-02
DAV:   7    -0.481667950742E+03    0.53911E-04   -0.74642E-04  8955   0.554E-01    0.147E-02
DAV:   8    -0.481667935537E+03    0.15204E-04   -0.12047E-04  8490   0.128E-01
   1 F= -.48166794E+03 E0= -.48166794E+03  d E =-.399561E-36

The lowest states of the two searches for Zn5Ag3As3O14, in the potential:
group  atoms  Å³/atom  meV/atom
P1        25    13.20       0.0
P1        50    13.07       2.2
P1        50    13.02       4.1
P1        50    13.08       4.6
P1        25    13.16       5.4
P1        50    13.57       6.6
P1        25    13.17       9.6
P1        25    13.47      10.6
P1        25    13.39      13.6
P1        25    13.65      13.7
P1        25    13.34      14.4
P1        25    13.88      14.4

The lowest of them:
P1; a 5.591, b 5.857, c 11.843, α 75.9, β 79.8, γ 61.5
Zn 0.961 0.695 0.124
Zn 0.831 0.294 0.356
Zn 0.142 0.664 0.356
Zn 0.074 0.917 0.595
Zn 0.343 0.463 0.830
Ag 0.478 0.966 0.339
Ag 0.278 0.095 0.099
Ag 0.676 0.777 0.833
As 0.991 0.099 0.882
As 0.399 0.276 0.588
As 0.563 0.459 0.124
O 0.262 0.159 0.877
O 0.781 0.562 0.041
O 0.086 0.841 0.817
O 0.096 0.951 0.423
O 0.729 0.366 0.819
O 0.343 0.708 0.198
O 0.305 0.535 0.654
O 0.341 0.449 0.047
O 0.134 0.214 0.600
O 0.896 0.595 0.292
O 0.464 0.376 0.443
O 0.681 0.016 0.640
O 0.897 0.029 0.024
O 0.714 0.194 0.229
Zn has 4 O at 1.91–2.11 Å; Ag has 3 or 5 O at 2.17–2.58 Å; As has 4 O at 1.66–1.71 Å.

The lowest states of the two searches for Zn4Ag3As3O13, in the potential:
group  atoms  Å³/atom  meV/atom
P1        23    12.34       0.0
P1        46    12.47       6.6
P1        23    12.94       7.6
P1        23    12.85       9.6
P1        23    12.52      12.5
P1        46    12.64      12.5
P1        23    15.54      17.8
P1        46    15.45      18.0
P1        46    15.30      18.2
P1        23    14.10      21.1
P1        23    14.31      21.4
P1        23    14.58      23.5

The lowest of them:
P1; a 5.347, b 6.882, c 8.129, α 84.4, β 72.4, γ 87.6
Zn 0.139 0.633 0.430
Zn 0.555 0.329 0.546
Zn 0.324 0.229 0.932
Zn 0.758 0.554 0.192
Ag 0.782 0.028 0.154
Ag 0.915 0.917 0.788
Ag 0.533 0.822 0.585
As 0.895 0.383 0.795
As 0.339 0.723 0.008
As 0.169 0.133 0.369
O 0.612 0.767 0.061
O 0.680 0.232 0.754
O 0.373 0.521 0.908
O 0.985 0.338 0.415
O 0.469 0.139 0.399
O 0.219 0.102 0.159
O 0.909 0.601 0.682
O 0.079 0.693 0.193
O 0.017 0.930 0.479
O 0.185 0.265 0.727
O 0.829 0.366 0.013
O 0.299 0.912 0.870
O 0.504 0.573 0.418
Zn has 4 or 5 O at 1.90–2.25 Å; Ag has 4 to 6 O at 2.33–2.77 Å; As has 4 O at 1.66–1.71 Å.

The lowest states of the two searches for Zn2AgAsO5, in the potential:
group  atoms  Å³/atom  meV/atom
P21       18    12.78       0.0
P21       18    12.78       0.0
P21/c     36    11.99       2.0
P21/c     36    11.99       2.0
P21       54    11.99       2.1
P21       54    11.99       2.1
P21       18    11.99       2.2
P21       18    11.99       2.2
P21       54    11.99       2.8
P21       54    11.99       2.8
P21       54    12.74       2.8
P-1       18    12.01      15.4

The lowest of them:
P21; a 5.321, b 6.004, c 7.216, α 90.0, β 93.8, γ 90.0
Zn 2a 0.023 0.599 0.912
Zn 2a 0.426 0.401 0.207
Ag 2a 0.954 0.559 0.403
As 2a 0.496 0.407 0.695
O 2a 0.594 0.685 0.182
O 2a 0.812 0.433 0.702
O 2a 0.919 0.901 0.885
O 2a 0.632 0.130 0.201
O 2a 0.362 0.384 0.480
Zn has 4 O at 1.90–2.08 Å; Ag has 6 O at 2.42–2.74 Å; As has 4 O at 1.67–1.70 Å.

The lowest states of the two searches for ZnAgAsO4, in the potential:
group    atoms  Å³/atom  meV/atom
P-1         14    12.23       0.0
P-1         14    12.22       0.0
P21/c       28    14.92       3.2
P21/c       28    14.91       3.2
P21/c       28    14.08       3.7
P21/c       28    14.08       3.7
P21         28    12.54       6.3
P21/c       28    12.58       7.3
P21/c       28    12.58       7.3
Pna21       28    15.06       7.6
I-4          7    15.10      11.3
P212121     28    12.44      12.3

The lowest of them:
P-1; a 5.478, b 5.652, c 6.500, α 72.2, β 88.3, γ 64.1
Zn 2i 0.200 0.741 0.209
Ag 2i 0.465 0.962 0.728
As 2i 0.850 0.372 0.272
O 2i 0.920 0.161 0.117
O 2i 0.870 0.591 0.685
O 2i 0.259 0.771 0.503
O 2i 0.416 0.317 0.863
Zn has 5 O at 2.00–2.09 Å; Ag has 6 O at 2.34–2.70 Å; As has 4 O at 1.67–1.70 Å.

The lowest states of the two searches for Zn5Ag4As4O17, in the potential:
group  atoms  Å³/atom  meV/atom
P1        30    13.63       0.0
P1        30    13.55       0.2
P1        60    13.71       6.1
P1        60    13.54       7.0
P1        60    13.53       7.4
P1        60    13.67       9.8
P1        60    13.85      10.0
P1        60    13.67      10.9
P1        60    13.30      11.8
P1        60    13.23      13.4
P1        60    13.06      14.3
P1        60    13.96      16.2

The lowest of them:
P1; a 5.254, b 7.232, c 11.511, α 105.3, β 97.4, γ 99.8
Zn 0.545 0.915 0.038
Zn 0.979 0.656 0.022
Zn 0.490 0.614 0.161
Zn 0.163 0.030 0.247
Zn 0.391 0.485 0.855
Ag 0.262 0.248 0.550
Ag 0.138 0.701 0.471
Ag 0.795 0.154 0.697
Ag 0.619 0.443 0.405
As 0.665 0.929 0.384
As 0.942 0.323 0.167
As 0.272 0.986 0.773
As 0.869 0.591 0.716
O 0.612 0.636 0.005
O 0.444 0.898 0.866
O 0.274 0.849 0.123
O 0.547 0.515 0.710
O 0.031 0.548 0.839
O 0.955 0.484 0.584
O 0.383 0.968 0.642
O 0.208 0.209 0.825
O 0.944 0.842 0.739
O 0.117 0.463 0.096
O 0.875 0.093 0.074
O 0.674 0.408 0.200
O 0.458 0.708 0.354
O 0.478 0.099 0.388
O 0.812 0.887 0.260
O 0.895 0.984 0.509
O 0.125 0.311 0.296
Zn has 4 or 6 O at 1.89–2.30 Å; Ag has 4 or 5 O at 2.26–2.65 Å; As has 4 O at 1.63–1.79 Å.

The lowest states of the two searches for Zn6Ag5As3O16, in the potential:
group  atoms  Å³/atom  meV/atom
P1        30    13.01       0.0
P1        30    13.17       5.0
P1        30    12.92       5.5
P1        30    13.12       7.1
P1        60    13.05       8.0
P1        30    12.96       8.3
P1        60    13.44      19.2
P1        60    13.44      19.9
P1        30    12.79      20.0
P1        60    12.61      22.0
P1        60    13.98      22.8
P1        30    12.73      22.8

The lowest of them:
P1; a 5.915, b 6.587, c 10.382, α 91.7, β 93.8, γ 104.6
Zn 0.452 0.198 0.268
Zn 0.446 0.655 0.283
Zn 0.535 0.172 0.837
Zn 0.232 0.365 0.012
Zn 0.773 0.498 0.110
Zn 0.776 0.996 0.122
Ag 0.022 0.354 0.379
Ag 0.104 0.630 0.725
Ag 0.939 0.889 0.410
Ag 0.434 0.917 0.569
Ag 0.643 0.680 0.846
As 0.228 0.867 0.061
As 0.586 0.443 0.540
As 0.007 0.115 0.724
O 0.211 0.979 0.763
O 0.868 0.569 0.528
O 0.998 0.144 0.566
O 0.299 0.888 0.224
O 0.071 0.333 0.822
O 0.424 0.602 0.473
O 0.504 0.210 0.455
O 0.285 0.390 0.203
O 0.755 0.745 0.218
O 0.550 0.399 0.961
O 0.484 0.933 0.992
O 0.729 0.990 0.761
O 0.760 0.250 0.205
O 0.076 0.620 0.018
O 0.063 0.035 0.025
O 0.525 0.390 0.692
Zn has 4 or 5 O at 1.89–2.26 Å; Ag has 3 to 5 O at 2.19–2.63 Å; As has 4 O at 1.66–1.72 Å.
